# Adsorption in HSE06 for F2-2: Zn3Ga8Co

Its self-consistent runs, the preliminary ones and those for corrections included. Energies and band edges depend on the cutoff and k-points, and different programs and functionals share no zero. A gap that is reported also takes in k-points off these meshes
| Program | Functional | Cutoff (eV) | Cell | Å³/atom | k-points | Energy (eV) | Band edges on its mesh (eV) | Pressure (GPa) | Largest force (eV/Å) |
| --- | --- | --- | --- | --- | --- | --- | --- | --- | --- |
| Our DFT code | r2scan+rvv10 | 500 | Co2Zn6Ga16 | 16.311 | 18 | −90835.37858 |  | −0.127 | 0.0658 |
| Our DFT code | r2scan+rvv10 | 500 | Co2Zn6Ga16 | 16.287 | 56 | −90835.39128 |  | −0.002 | 0.0023 |
| Our DFT code | r2scan+rvv10 | 500 | Co2Zn6Ga16 | 16.287 | 127 | −90835.39711 |  | 0.003 | 0.0376 |
| Our DFT code | r2scan+rvv10 | 500 | Zn6Ga16Co2 | 34.380 | 20 | −90831.25674 |  | −0.275 | 0.2406 |
| Our DFT code | r2scan+rvv10 | 500 | Zn6Ga16Co2 | 34.380 | 20 | −90831.29965 |  | −0.161 | 0.3587 |
| Our DFT code | r2scan+rvv10 | 500 | Zn6Ga16Co2H1 | 33.005 | 7 | −90847.09023 |  | −0.712 | 0.4301 |
| Our DFT code | r2scan+rvv10 | 500 | Zn6Ga16Co2 | 34.380 | 7 | −90831.24627 |  | −0.263 | 0.2720 |
| Our DFT code | r2scan+rvv10 | 500 | Zn6Ga16Co2H1 | 33.005 | 7 | −90847.20485 |  | −0.383 | 0.3137 |
| Our DFT code | r2scan+rvv10 | 500 | Zn6Ga16Co2 | 34.380 | 7 | −90831.26507 |  | −0.143 | 0.4216 |
| Our DFT code | r2scan+rvv10 | 500 | Zn6Ga16Co2H1 | 33.005 | 7 | −90847.03482 |  | 0.075 | 0.2841 |
| Our DFT code | r2scan+rvv10 | 500 | Zn6Ga16Co2H1 | 33.005 | 7 | −90847.02703 |  | −0.678 | 0.4446 |
| Our DFT code | r2scan+rvv10 | 500 | Zn6Ga16Co2H1 | 33.005 | 7 | −90847.08610 |  | −0.263 | 0.3144 |
| Our DFT code | r2scan+rvv10 | 500 | Zn6Ga16Co2H1 | 33.005 | 7 | −90847.18247 |  | −0.233 | 0.4537 |
| Our DFT code | r2scan+rvv10 | 500 | Zn6Ga16Co2H1 | 33.005 | 11 | −90847.28068 |  | −0.329 | 0.2465 |
| Our DFT code | r2scan+rvv10 | 500 | Zn6Ga16Co2 | 34.380 | 11 | −90831.33108 |  | −0.160 | 0.3268 |
| Our DFT code | r2scan+rvv10 | 500 | Zn6Ga16Co2H1 | 33.005 | 11 | −90847.24403 |  | −0.144 | 0.3986 |
| Our DFT code | r2scan+rvv10 | 500 | Zn6Ga16Co2H1 | 33.005 | 11 | −90847.09930 |  | −0.689 | 0.5019 |
| Our DFT code | r2scan+rvv10 | 500 | Zn6Ga16Co2 | 34.380 | 11 | −90831.30801 |  | −0.276 | 0.2765 |
| Our DFT code | r2scan+rvv10 | 500 | Zn6Ga16Co2H1 | 33.005 | 25 | −90847.26237 |  | −0.337 | 0.2416 |
| Our DFT code | r2scan+rvv10 | 500 | Zn6Ga16Co2 | 34.380 | 25 | −90831.31207 |  | −0.160 | 0.3428 |
| Our DFT code | r2scan+rvv10 | 500 | Zn6Ga16Co2H1 | 33.005 | 25 | −90847.24509 |  | −0.158 | 0.4334 |
| Our DFT code | r2scan+rvv10 | 500 | Zn6Ga16Co2 | 34.380 | 11 | −90831.25910 |  | −0.114 | 0.3061 |
| Our DFT code | r2scan+rvv10 | 500 | H2 | 975.000 | 1 | −31.80139 | −10.7587 0.1264 | 0.000 | 0.0089 |
| Our DFT code | hse06+d4 | 420 | Zn6Ga16Co2 | 34.380 | 7 | −90703.03775 |  |  | 0.4114 |
| Our DFT code | hse06+d4 | 420 | Zn6Ga16Co2H1 | 33.005 | 7 | −90719.10355 |  |  | 0.3614 |
| Our DFT code | r2scan+rvv10 | 500 | Zn6Ga16Co2H1 | 33.005 | 7 | −90847.21857 |  |  | 0.2935 |
| Our DFT code | r2scan+rvv10 | 500 | Zn6Ga16Co2H1 | 33.005 | 25 | −90847.26237 |  |  | 0.2416 |
| Our DFT code | r2scan+rvv10 | 500 | Zn6Ga16Co2 | 34.380 | 7 | −90831.26507 |  |  | 0.4216 |
| Our DFT code | r2scan+rvv10 | 500 | Zn6Ga16Co2 | 34.380 | 25 | −90831.31207 |  |  | 0.3428 |
| Our DFT code | hse06+d4 | 420 | Zn6Ga16Co2H1 | 33.005 | 7 | −90719.02018 |  |  | 0.5014 |
| Our DFT code | r2scan+rvv10 | 500 | Zn6Ga16Co2H1 | 33.005 | 7 | −90847.18442 |  |  | 0.5162 |
| Our DFT code | r2scan+rvv10 | 500 | Zn6Ga16Co2H1 | 33.005 | 25 | −90847.24509 |  |  | 0.4334 |
| Our DFT code | hse06+d4 | 420 | H2 | 975.000 | 1 | −31.79663 | −11.5705 −0.0797 |  | 0.1289 |

Further known sources of error: the slab's atoms that were held still.
